# Thermoelectric transport: Sr3Sn2Mo7O28, polymorph S45

The nominal charges in Sr3Sn2Mo7O28 are Sr +2, Sn +4, Mo +6 and O -2.

Seebeck coefficient from the bands alone at 300 K, by net doping, for S45 with a gap of 5.72 eV, in μV/K (VASP, r²SCAN without spin–orbit coupling; BoltzTraP2; ± is the largest change with a tenth of the k-points left out)
| State | Carriers | 10¹⁸ per cm³ | 10¹⁹ | 10²⁰ | 10¹⁹, with the rate following the density of states |
| --- | --- | --- | --- | --- | --- |
| S45 | electrons (too heavy for band transport) | −620 | −422 ± 1 | −225 | −391 |

Flat bands
The holes of S45 have a mass over 30, so a band's Seebeck coefficient doesn't apply to them.

No power factor or zT
Neither is given for holes and electrons, since their scattering wasn't calculated.
